# More states and competing phases in DFT: Ba5Eu2Se4O16

DFT here is VASP in r²SCAN+rVV10.

S9, as DFT relaxed it:
P1; a 8.890, b 9.139, c 11.757, α 91.4, β 91.5, γ 90.0
Ba 0.487 0.023 0.663
Ba 0.531 0.001 0.326
Ba 0.492 0.489 0.665
Ba 0.504 0.542 0.322
Ba 0.005 0.493 0.993
Ba 0.994 0.994 0.989
Ba 0.014 0.046 0.658
Ba 0.988 0.984 0.330
Ba 0.025 0.509 0.660
Ba 0.986 0.515 0.330
Eu 0.755 0.264 0.495
Eu 0.751 0.761 0.517
Eu 0.257 0.258 0.473
Eu 0.251 0.759 0.495
Se 0.257 0.271 0.838
Se 0.246 0.268 0.183
Se 0.766 0.749 0.808
Se 0.752 0.764 0.152
Se 0.748 0.248 0.826
Se 0.737 0.268 0.155
Se 0.271 0.776 0.836
Se 0.255 0.773 0.162
O 0.280 0.502 0.489
O 0.774 0.006 0.499
O 0.724 0.516 0.496
O 0.496 0.790 0.475
O 0.766 0.216 0.295
O 0.813 0.287 0.694
O 0.197 0.736 0.296
O 0.259 0.714 0.696
O 0.125 0.237 0.289
O 0.258 0.248 0.691
O 0.760 0.949 0.147
O 0.889 0.783 0.702
O 0.607 0.757 0.724
O 0.443 0.775 0.186
O 0.561 0.261 0.800
O 0.407 0.263 0.266
O 0.102 0.735 0.891
O 0.937 0.725 0.126
O 0.071 0.234 0.864
O 0.906 0.240 0.095
O 0.209 0.954 0.158
O 0.776 0.063 0.824
O 0.230 0.012 0.494
O 0.247 0.959 0.815
O 0.741 0.453 0.174
O 0.791 0.566 0.824
O 0.219 0.451 0.167
O 0.251 0.456 0.845
O 0.004 0.727 0.486
O 0.750 0.747 0.298
O 0.511 0.232 0.515
O 0.004 0.291 0.505
Ba has 7 to 9 O at 2.62–3.26 Å (uncounted ones from 3.16); Eu has 6 O at 2.21–2.57 Å; Se has 3 O at 1.69–1.74 Å.

The relaxation of S9 on the coarser k-mesh, printed by the script:
step   energy/eV  volume/Å³  force/(eV/Å)  pressure/GPa  cycles
   1  -851.98522    951.205        0.7389          1.37       5
   2  -851.95517    968.098        0.7247         0.662      25
   3  -852.08532     954.34        0.1798        -0.046      28
   4  -852.09918    954.922        0.2237        -0.238      24
   5  -852.10667    955.763        0.0759        -0.036      24
   6   -852.1121    954.693        0.0812         0.061      22
   7  -852.11343    954.618        0.0263        -0.063      18

VASP's OSZICAR for S9, on the final 3×3×2 k-mesh:
       N       E                     dE             d eps       ncg     rms          rms(c)
DAV:   1    -0.852138375589E+03   -0.85214E+03   -0.61372E-04 19215   0.790E-02    0.926E-02
DAV:   2    -0.852138382445E+03   -0.68569E-05   -0.13063E-04 15300   0.371E-02    0.337E-02
DAV:   3    -0.852138383316E+03   -0.87080E-06   -0.24077E-05 11880   0.192E-02    0.230E-02
DAV:   4    -0.852138384137E+03   -0.82090E-06   -0.89889E-06 10545   0.139E-02    0.204E-02
DAV:   5    -0.852138384609E+03   -0.47220E-06   -0.39133E-06  8910   0.959E-03
   1 F= -.85213838E+03 E0= -.85213838E+03  d E =-.520186E-13  mag=    24.0000

S10, as DFT relaxed it:
P-1; a 8.883, b 9.129, c 11.818, α 89.9, β 88.9, γ 89.8
Ba 2i 0.003 0.961 0.171
Ba 2i 0.513 0.481 0.837
Ba 2i 0.026 0.502 0.168
Ba 2i 0.519 0.012 0.836
Ba 1h 0.500 0.500 0.500
Ba 1f 0.500 0.000 0.500
Eu 2i 0.252 0.250 0.999
Eu 2i 0.246 0.751 0.979
Se 2i 0.251 0.732 0.341
Se 2i 0.744 0.230 0.312
Se 2i 0.756 0.724 0.331
Se 2i 0.235 0.230 0.338
O 2i 0.779 0.004 0.999
O 2i 0.273 0.506 0.995
O 2i 0.288 0.457 0.671
O 2i 0.736 0.716 0.801
O 2i 0.753 0.242 0.804
O 2i 0.379 0.740 0.795
O 2i 0.904 0.236 0.228
O 2i 0.595 0.744 0.601
O 2i 0.945 0.725 0.308
O 2i 0.718 0.048 0.333
O 2i 0.564 0.231 0.633
O 2i 0.698 0.773 0.198
O 2i 0.741 0.454 0.656
O 2i 0.240 0.045 0.321
O 2i 0.993 0.718 0.021
O 2i 0.500 0.779 0.010
Ba has 8 or 9 O at 2.64–3.24 Å (uncounted ones from 3.26); Eu has 6 O at 2.21–2.57 Å; Se has 3 O at 1.69–1.74 Å.

The relaxation of S10 on the coarser k-mesh, printed by the script:
step   energy/eV  volume/Å³  force/(eV/Å)  pressure/GPa  cycles
   1  -851.95823     955.89        0.7264         1.356       5
   2  -851.92144    972.789        0.7325         0.702      24
   3  -852.06513    956.708         0.109         0.006      29
   4  -852.04211    959.166        0.2843        -0.271      21
   5  -852.08329    959.243        0.0613        -0.001      24
   6  -852.08464    958.271        0.0378        -0.001      22

VASP's OSZICAR for S10, on the final 3×3×2 k-mesh:
DAV:  29    -0.851997640971E+03   -0.11572E+00   -0.13733E-01 19680   0.811E-01    0.224E+01
DAV:  30    -0.851882186419E+03    0.11545E+00   -0.26960E-01 19050   0.338E+00    0.221E+01
DAV:  31    -0.851679032772E+03    0.20315E+00   -0.12067E+00 19905   0.424E+00    0.213E+01
DAV:  32    -0.851833522892E+03   -0.15449E+00   -0.24758E-01 20175   0.233E+00    0.221E+01
DAV:  33    -0.851836148568E+03   -0.26257E-02   -0.34353E-01 18990   0.143E+00    0.226E+01
DAV:  34    -0.851842540977E+03   -0.63924E-02   -0.27568E-02 19785   0.693E-01    0.223E+01
DAV:  35    -0.851851773990E+03   -0.92330E-02   -0.40387E-01 19365   0.252E+00    0.205E+01
DAV:  36    -0.851536860634E+03    0.31491E+00   -0.39474E-01 19830   0.423E+00    0.219E+01
DAV:  37    -0.851507441669E+03    0.29419E-01   -0.75108E-02 19185   0.841E-01    0.202E+01
DAV:  38    -0.851514562008E+03   -0.71203E-02   -0.56792E-03 20025   0.274E-01    0.198E+01
DAV:  39    -0.851589024212E+03   -0.74462E-01   -0.14332E-02 19440   0.655E-01    0.191E+01
DAV:  40    -0.851598352245E+03   -0.93280E-02   -0.51411E-03 21495   0.297E-01    0.196E+01
DAV:  41    -0.851591987208E+03    0.63650E-02   -0.40146E-02 20040   0.757E-01    0.207E+01
DAV:  42    -0.851807035912E+03   -0.21505E+00   -0.27487E-01 18705   0.268E+00    0.201E+01
DAV:  43    -0.851882497312E+03   -0.75461E-01   -0.16613E-01 21225   0.178E+00    0.211E+01
DAV:  44    -0.851899681123E+03   -0.17184E-01   -0.58308E-02 19185   0.956E-01    0.223E+01
DAV:  45    -0.851914962244E+03   -0.15281E-01   -0.54635E-02 19920   0.107E+00    0.238E+01
DAV:  46    -0.851981190068E+03   -0.66228E-01   -0.64701E-02 19560   0.180E+00    0.259E+01
DAV:  47    -0.852043600403E+03   -0.62410E-01   -0.57987E-02 21090   0.118E+00    0.274E+01
DAV:  48    -0.852059560874E+03   -0.15960E-01   -0.23126E-02 20220   0.803E-01    0.270E+01
DAV:  49    -0.852075609005E+03   -0.16048E-01   -0.61449E-02 19860   0.118E+00    0.253E+01
DAV:  50    -0.852079298644E+03   -0.36896E-02   -0.41281E-02 20220   0.821E-01    0.241E+01
DAV:  51    -0.852084861218E+03   -0.55626E-02   -0.39397E-02 20400   0.110E+00    0.210E+01
DAV:  52    -0.852083310446E+03    0.15508E-02   -0.15001E-02 20340   0.601E-01    0.222E+01
DAV:  53    -0.852075839994E+03    0.74705E-02   -0.12168E-02 20550   0.617E-01    0.218E+01
DAV:  54    -0.852081613658E+03   -0.57737E-02   -0.83731E-03 20400   0.424E-01    0.208E+01
DAV:  55    -0.852089293035E+03   -0.76794E-02   -0.24691E-03 19380   0.288E-01    0.203E+01
DAV:  56    -0.852094962322E+03   -0.56693E-02   -0.36634E-03 18405   0.379E-01    0.192E+01
DAV:  57    -0.852098265501E+03   -0.33032E-02   -0.76520E-03 18915   0.442E-01    0.187E+01
DAV:  58    -0.852098362752E+03   -0.97252E-04   -0.15912E-03 19455   0.157E-01    0.183E+01
DAV:  59    -0.852099090672E+03   -0.72792E-03   -0.46034E-04 16035   0.952E-02    0.178E+01
DAV:  60    -0.852103092365E+03   -0.40017E-02   -0.40601E-03 17340   0.336E-01    0.165E+01
DAV:  61    -0.852108809102E+03   -0.57167E-02   -0.33597E-02 19785   0.964E-01    0.122E+01
DAV:  62    -0.852099281892E+03    0.95272E-02   -0.81696E-02 19035   0.159E+00    0.505E+00
DAV:  63    -0.852103703214E+03   -0.44213E-02   -0.10685E-02 17610   0.411E-01    0.504E+00
DAV:  64    -0.852104181276E+03   -0.47806E-03   -0.14601E-03 17445   0.219E-01    0.470E+00
DAV:  65    -0.852104173024E+03    0.82519E-05   -0.87054E-04 18150   0.135E-01    0.457E+00
DAV:  66    -0.852104002520E+03    0.17050E-03   -0.17223E-03 18000   0.232E-01    0.415E+00
DAV:  67    -0.852099893685E+03    0.41088E-02   -0.73459E-03 19410   0.522E-01    0.220E+00
DAV:  68    -0.852100740153E+03   -0.84647E-03   -0.11267E-03 17925   0.132E-01    0.189E+00
DAV:  69    -0.852101491049E+03   -0.75090E-03   -0.67437E-04 15495   0.138E-01    0.181E+00
DAV:  70    -0.852102536347E+03   -0.10453E-02   -0.56279E-04 15690   0.147E-01    0.183E+00
DAV:  71    -0.852103080743E+03   -0.54440E-03   -0.50054E-04 15930   0.121E-01    0.185E+00
DAV:  72    -0.852103750993E+03   -0.67025E-03   -0.99901E-04 16005   0.184E-01    0.142E+00
DAV:  73    -0.852104489728E+03   -0.73873E-03   -0.72744E-04 16875   0.135E-01    0.139E+00
DAV:  74    -0.852104710596E+03   -0.22087E-03   -0.14546E-04 13410   0.475E-02    0.139E+00
DAV:  75    -0.852104844653E+03   -0.13406E-03   -0.50546E-05  8340   0.316E-02    0.142E+00
DAV:  76    -0.852105222246E+03   -0.37759E-03   -0.39710E-04 12075   0.801E-02    0.136E+00
DAV:  77    -0.852106054172E+03   -0.83193E-03   -0.30497E-03 16455   0.181E-01    0.981E-01
DAV:  78    -0.852106623128E+03   -0.56896E-03   -0.70739E-04 15765   0.116E-01    0.849E-01
DAV:  79    -0.852107060387E+03   -0.43726E-03   -0.50646E-04 14325   0.108E-01    0.795E-01
DAV:  80    -0.852107440015E+03   -0.37963E-03   -0.14596E-03 15915   0.158E-01    0.572E-01
DAV:  81    -0.852107759929E+03   -0.31991E-03   -0.88776E-04 16095   0.125E-01    0.486E-01
DAV:  82    -0.852108066172E+03   -0.30624E-03   -0.11210E-03 16710   0.180E-01    0.290E-01
DAV:  83    -0.852108256548E+03   -0.19038E-03   -0.97363E-04 15795   0.133E-01    0.234E-01
DAV:  84    -0.852108332431E+03   -0.75883E-04   -0.36312E-04 14265   0.827E-02    0.193E-01
DAV:  85    -0.852108369047E+03   -0.36616E-04   -0.58359E-05 10860   0.381E-02    0.148E-01
DAV:  86    -0.852108402581E+03   -0.33534E-04   -0.20196E-04 10590   0.571E-02    0.968E-02
DAV:  87    -0.852108415837E+03   -0.13256E-04   -0.46939E-05  9720   0.415E-02
   1 F= -.85210842E+03 E0= -.85210842E+03  d E =-.197988E-18  mag=    23.9996

S23, as DFT relaxed it:
P21/c; a 11.592, b 8.894, c 9.054, α 90.0, β 92.2, γ 90.0
Ba 4e 0.170 0.996 0.017
Ba 4e 0.819 0.006 0.482
Ba 2b 0.500 0.000 0.000
Eu 4e 0.998 0.746 0.245
Se 4e 0.339 0.249 0.257
Se 4e 0.653 0.243 0.732
O 4e 0.001 0.210 0.507
O 4e 0.682 0.562 0.720
O 4e 0.200 0.750 0.224
O 4e 0.799 0.686 0.217
O 4e 0.371 0.559 0.740
O 4e 0.660 0.262 0.545
O 4e 0.340 0.231 0.070
O 4e 0.984 0.505 0.704
Ba has 8 O at 2.63–3.22 Å (uncounted ones from 3.22); Eu has 6 O at 2.25–2.36 Å; Se has 3 O at 1.69–1.73 Å.

The relaxation of S23 on the coarser k-mesh, printed by the script:
step   energy/eV  volume/Å³  force/(eV/Å)  pressure/GPa  cycles
   1  -851.63311    930.501        0.7281         1.339      33
   2  -851.58361    949.227        0.7452         0.324      22
   3  -851.73123    932.992        0.0436         0.023      15
   4  -851.72913    932.457        0.0372        -0.091      23
   5  -851.73348    932.494        0.0141        -0.088      23
   6  -851.84479    932.494        0.1191        -0.034      31
   7  -851.77227    913.961        0.1437          1.13      18
   8  -851.85305    932.703        0.0253        -0.024      21

VASP's OSZICAR for S23, on the final 4×4×3 k-mesh:
       N       E                     dE             d eps       ncg     rms          rms(c)
DAV:   1     0.714140838224E+04    0.71414E+04   -0.17766E+05 23940   0.182E+03
DAV:   2     0.103142768843E+04   -0.61100E+04   -0.58207E+04 31650   0.744E+02
DAV:   3    -0.726729476700E+03   -0.17582E+04   -0.15934E+04 37335   0.340E+02
DAV:   4    -0.101073055780E+04   -0.28400E+03   -0.27581E+03 41070   0.177E+02
DAV:   5    -0.102702451893E+04   -0.16294E+02   -0.16043E+02 44115   0.516E+01
DAV:   6    -0.102802158244E+04   -0.99706E+00   -0.99089E+00 45600   0.129E+01    0.101E+02
DAV:   7    -0.863142145810E+03    0.16488E+03   -0.69200E+01 38475   0.275E+01    0.840E+01
DAV:   8    -0.852071317452E+03    0.11071E+02   -0.85499E+01 42720   0.271E+01    0.831E+01
DAV:   9    -0.851462531369E+03    0.60879E+00   -0.14462E+01 41730   0.112E+01    0.588E+01
DAV:  10    -0.851674320495E+03   -0.21179E+00   -0.33552E+00 42630   0.574E+00    0.509E+01
DAV:  11    -0.851843450257E+03   -0.16913E+00   -0.55029E+00 35925   0.937E+00    0.204E+01
DAV:  12    -0.851786994988E+03    0.56455E-01   -0.11857E+00 42495   0.528E+00    0.134E+01
DAV:  13    -0.851860430200E+03   -0.73435E-01   -0.40971E-01 41595   0.204E+00    0.147E+01
DAV:  14    -0.851880842937E+03   -0.20413E-01   -0.10811E-01 45405   0.101E+00    0.942E+00
DAV:  15    -0.851879602445E+03    0.12405E-02   -0.91485E-02 40320   0.206E+00    0.375E+00
DAV:  16    -0.851874022399E+03    0.55800E-02   -0.53915E-02 40815   0.983E-01    0.382E+00
DAV:  17    -0.851867704641E+03    0.63178E-02   -0.61082E-02 36870   0.901E-01    0.122E+00
DAV:  18    -0.851864120478E+03    0.35842E-02   -0.23386E-02 43995   0.662E-01    0.135E+00
DAV:  19    -0.851862176209E+03    0.19443E-02   -0.10108E-02 44940   0.498E-01    0.674E-01
DAV:  20    -0.851862354167E+03   -0.17796E-03   -0.43458E-03 43995   0.218E-01    0.774E-01
DAV:  21    -0.851862056121E+03    0.29805E-03   -0.45577E-03 44985   0.241E-01    0.679E-01
DAV:  22    -0.851862048150E+03    0.79711E-05   -0.19375E-03 45510   0.151E-01    0.507E-01
DAV:  23    -0.851861856530E+03    0.19162E-03   -0.84905E-04 42225   0.142E-01    0.632E-01
DAV:  24    -0.851861636704E+03    0.21983E-03   -0.76121E-04 40215   0.132E-01    0.216E-01
DAV:  25    -0.851861607129E+03    0.29574E-04   -0.45290E-04 38955   0.104E-01    0.251E-01
DAV:  26    -0.851861618961E+03   -0.11832E-04   -0.14855E-04 31725   0.424E-02
   1 F= -.85186162E+03 E0= -.85185322E+03  d E =-.168011E-01  mag=    24.0080

S51, as DFT relaxed it:
P1; a 8.941, b 8.956, c 12.220, α 70.9, β 88.9, γ 89.7
Ba 0.604 0.344 0.311
Ba 0.083 0.152 0.692
Ba 0.104 0.845 0.311
Ba 0.583 0.652 0.692
Ba 0.570 0.002 0.997
Ba 0.070 0.502 0.998
Ba 0.594 0.830 0.336
Ba 0.085 0.673 0.664
Ba 0.094 0.330 0.336
Ba 0.585 0.173 0.664
Eu 0.345 0.001 0.500
Eu 0.845 0.501 0.500
Eu 0.344 0.500 0.500
Eu 0.844 0.000 0.500
Se 0.338 0.666 0.156
Se 0.814 0.319 0.847
Se 0.833 0.686 0.155
Se 0.321 0.325 0.844
Se 0.333 0.186 0.155
Se 0.821 0.825 0.844
Se 0.838 0.166 0.156
Se 0.314 0.819 0.847
O 0.100 0.954 0.501
O 0.592 0.055 0.486
O 0.092 0.555 0.485
O 0.600 0.454 0.501
O 0.865 0.929 0.702
O 0.347 0.062 0.296
O 0.357 0.917 0.703
O 0.883 0.078 0.299
O 0.858 0.417 0.703
O 0.384 0.578 0.299
O 0.364 0.429 0.702
O 0.846 0.561 0.296
O 0.868 0.861 0.172
O 0.324 0.629 0.849
O 0.369 0.362 0.171
O 0.824 0.129 0.849
O 0.847 0.359 0.151
O 0.349 0.138 0.840
O 0.347 0.859 0.152
O 0.849 0.638 0.840
O 0.125 0.839 0.846
O 0.650 0.130 0.165
O 0.132 0.348 0.838
O 0.644 0.700 0.142
O 0.625 0.339 0.846
O 0.150 0.630 0.166
O 0.632 0.848 0.837
O 0.144 0.200 0.143
O 0.889 0.244 0.506
O 0.796 0.750 0.510
O 0.296 0.250 0.510
O 0.389 0.744 0.506
Ba has 7 to 9 O at 2.65–3.21 Å (uncounted ones from 3.24); Eu has 6 O at 2.23–2.37 Å; Se has 3 O at 1.68–1.73 Å.

The relaxation of S51 on the coarser k-mesh, printed by the script:
step   energy/eV  volume/Å³  force/(eV/Å)  pressure/GPa  cycles
   1  -851.56367     923.91        0.7659         1.385       5
   2  -851.51445    942.505        0.7595         0.404      22
   3  -851.68407     923.52        0.0907         0.074      30
   4   -851.6824    924.905        0.1505        -0.063      22
   5  -851.69819     924.54        0.0271         0.009      16

VASP's OSZICAR for S51, on the final 3×3×2 k-mesh:
       N       E                     dE             d eps       ncg     rms          rms(c)
DAV:   1     0.713524603779E+04    0.71352E+04   -0.17828E+05 11400   0.182E+03
DAV:   2     0.102520223133E+04   -0.61100E+04   -0.58185E+04 15075   0.745E+02
DAV:   3    -0.728158383077E+03   -0.17534E+04   -0.15909E+04 17790   0.341E+02
DAV:   4    -0.101040995366E+04   -0.28225E+03   -0.27433E+03 19575   0.176E+02
DAV:   5    -0.102643744929E+04   -0.16027E+02   -0.15787E+02 20985   0.512E+01
DAV:   6    -0.102742370442E+04   -0.98626E+00   -0.98012E+00 21675   0.128E+01    0.102E+02
DAV:   7    -0.887647501429E+03    0.13978E+03   -0.24714E+01 16905   0.200E+01    0.944E+01
DAV:   8    -0.853159041535E+03    0.34488E+02   -0.10010E+02 19230   0.366E+01    0.786E+01
DAV:   9    -0.853171494634E+03   -0.12453E-01   -0.35531E+01 20595   0.220E+01    0.103E+02
DAV:  10    -0.856403794618E+03   -0.32323E+01   -0.50240E+00 19710   0.126E+01    0.125E+02
DAV:  11    -0.854652859109E+03    0.17509E+01   -0.51828E+00 19095   0.860E+00    0.114E+02
DAV:  12    -0.853757954636E+03    0.89490E+00   -0.11094E+00 18330   0.706E+00    0.106E+02
DAV:  13    -0.852743925646E+03    0.10140E+01   -0.92600E-01 19425   0.677E+00    0.906E+01
DAV:  14    -0.851760171106E+03    0.98375E+00   -0.20597E+00 18945   0.111E+01    0.576E+01
DAV:  15    -0.851819025429E+03   -0.58854E-01   -0.18928E+00 19380   0.880E+00    0.225E+01
DAV:  16    -0.851848830659E+03   -0.29805E-01   -0.91590E-01 20850   0.411E+00    0.134E+01
DAV:  17    -0.851858244556E+03   -0.94139E-02   -0.35111E-01 19950   0.383E+00    0.109E+01
DAV:  18    -0.851863558093E+03   -0.53135E-02   -0.46284E-01 20460   0.395E+00    0.127E+01
DAV:  19    -0.851803953123E+03    0.59605E-01   -0.22858E-01 18765   0.173E+00    0.124E+01
DAV:  20    -0.851764123222E+03    0.39830E-01   -0.45993E-02 21735   0.689E-01    0.102E+01
DAV:  21    -0.851750415495E+03    0.13708E-01   -0.16940E-02 21075   0.510E-01    0.968E+00
DAV:  22    -0.851711049149E+03    0.39366E-01   -0.70998E-02 19875   0.161E+00    0.914E+00
DAV:  23    -0.851678958513E+03    0.32091E-01   -0.14548E-01 18255   0.208E+00    0.532E+00
DAV:  24    -0.851688805806E+03   -0.98473E-02   -0.10105E-01 20130   0.121E+00    0.407E+00
DAV:  25    -0.851684296884E+03    0.45089E-02   -0.27976E-02 18345   0.824E-01    0.319E+00
DAV:  26    -0.851669556724E+03    0.14740E-01   -0.92116E-02 18990   0.127E+00    0.344E+00
DAV:  27    -0.851664541213E+03    0.50155E-02   -0.32765E-02 18735   0.855E-01    0.281E+00
DAV:  28    -0.851662220063E+03    0.23211E-02   -0.16581E-02 20085   0.747E-01    0.337E+00
DAV:  29    -0.851666935454E+03   -0.47154E-02   -0.17223E-02 19560   0.436E-01    0.273E+00
DAV:  30    -0.851671745906E+03   -0.48105E-02   -0.48875E-03 19830   0.328E-01    0.211E+00
DAV:  31    -0.851684978729E+03   -0.13233E-01   -0.17051E-02 19290   0.836E-01    0.175E+00
DAV:  32    -0.851688274686E+03   -0.32960E-02   -0.16821E-02 19485   0.521E-01    0.209E+00
DAV:  33    -0.851688701869E+03   -0.42718E-03   -0.44608E-03 19995   0.334E-01    0.192E+00
DAV:  34    -0.851685454270E+03    0.32476E-02   -0.33747E-03 18945   0.421E-01    0.107E+00
DAV:  35    -0.851682660748E+03    0.27935E-02   -0.35208E-03 19440   0.361E-01    0.768E-01
DAV:  36    -0.851683160872E+03   -0.50012E-03   -0.39620E-03 19920   0.338E-01    0.730E-01
DAV:  37    -0.851684548073E+03   -0.13872E-02   -0.25639E-03 20535   0.203E-01    0.812E-01
DAV:  38    -0.851685325740E+03   -0.77767E-03   -0.81227E-04 18780   0.129E-01    0.549E-01
DAV:  39    -0.851686143367E+03   -0.81763E-03   -0.51574E-04 16905   0.153E-01    0.270E-01
DAV:  40    -0.851686418994E+03   -0.27563E-03   -0.56163E-04 17910   0.110E-01    0.253E-01
DAV:  41    -0.851686555221E+03   -0.13623E-03   -0.21568E-04 16440   0.833E-02    0.222E-01
DAV:  42    -0.851686945056E+03   -0.38984E-03   -0.11168E-03 19185   0.157E-01    0.342E-01
DAV:  43    -0.851687078503E+03   -0.13345E-03   -0.47778E-04 18075   0.689E-02    0.296E-01
DAV:  44    -0.851687103233E+03   -0.24730E-04   -0.19736E-04 14130   0.590E-02    0.259E-01
DAV:  45    -0.851687167609E+03   -0.64376E-04   -0.42832E-04 16005   0.617E-02    0.226E-01
DAV:  46    -0.851687235884E+03   -0.68275E-04   -0.63680E-04 14580   0.744E-02    0.234E-01
DAV:  47    -0.851687260209E+03   -0.24325E-04   -0.19764E-04 14010   0.523E-02    0.158E-01
DAV:  48    -0.851687276807E+03   -0.16598E-04   -0.13080E-04 11250   0.438E-02    0.111E-01
DAV:  49    -0.851687281872E+03   -0.50656E-05   -0.51713E-04 15795   0.846E-02    0.105E-01
DAV:  50    -0.851687296339E+03   -0.14467E-04   -0.71449E-05 11490   0.471E-02
   1 F= -.85168730E+03 E0= -.85168730E+03  d E =-.395443E-22  mag=    24.0024
